# Thermoelectric transport: Lu2Cr3I12F3, polymorph S8

The nominal charges in Lu2Cr3I12F3 are Lu +3, Cr +3, I -1 and F -1.

Seebeck coefficient from the bands alone at 300 K, by net doping, for S8 with a gap of 1.34 eV, in μV/K (VASP, r²SCAN+U without spin–orbit coupling; BoltzTraP2; ± is the largest change with a tenth of the k-points left out)
| State | Carriers | 10¹⁸ per cm³ | 10¹⁹ | 10²⁰ | 10¹⁹, with the rate following the density of states |
| --- | --- | --- | --- | --- | --- |
| S8 | holes | +528 | +332 ± 3 | +155 | +268 |
| S8 | electrons | −569 | −372 ± 1 | −186 | −305 |

Spins
U − J is 2 eV on Cr d, as fixed by matching HSE06's moment in this compound. The moments were started parallel, as in the lowest of the calculated orders that fit this cell, and the cell ended with 18.0 μB. That state is kept at every temperature. That parts the two spins' edges by 164 meV for holes and over 1.2 eV for electrons. Once heat disorders the moments both spins would count alike, which can double a band's effective density of states and add up to (k/e) ln 2 to the size of its Seebeck coefficient.

No power factor or zT
Neither is given for holes and electrons, since their scattering wasn't calculated.
